# The study of a defect in HSE06 for F2-1: Na13Li5Cu4Ag2Cl24

Its self-consistent runs, the preliminary ones and those for corrections included. Energies and band edges depend on the cutoff and k-points, and different programs and functionals share no zero. A gap that is reported also takes in k-points off these meshes
| Program | Functional | Cutoff (eV) | Cell | Å³/atom | k-points | Energy (eV) | Band edges on its mesh (eV) | Pressure (GPa) | Largest force (eV/Å) |
| --- | --- | --- | --- | --- | --- | --- | --- | --- | --- |
| Our DFT code | r2scan+rvv10 | 500 | Na13Li5Ag2Cu4Cl24 | 20.030 | 7 | −88166.76021 | 4.9310 7.2021 | 0.185 | 0.0229 |
| Our DFT code | r2scan+rvv10 | 500 | Na13Li5Ag2Cu4Cl24 | 20.164 | 7 | −88166.76553 | 4.8694 7.1267 | −0.015 | 0.0082 |
| Our DFT code | r2scan+rvv10 | 500 | Na13Li5Ag2Cu4Cl24 | 20.164 | 23 | −88166.76572 | 4.8838 7.1267 | −0.015 | 0.0082 |
| Our DFT code | r2scan (the frozen core as stored) | 500 | Na13Li5Ag2Cu4Cl24 | 20.164 | 7 | −88195.91201 | 4.8873 7.1828 | 0.722 | 0.0165 |
| Our DFT code | r2scan (the frozen core as stored) | 500 | Na13Li5Ag2Cu4Cl24 | 20.164 | 23 | −88195.91219 | 4.9017 7.1828 | 0.722 | 0.0165 |
| Our DFT code | r2scan (the frozen core as stored) | 500 | Na13Li5Ag2Cu4Cl24 | 20.164 | 23 | −88195.91219 | 4.9017 7.1828 |  |  |
| Our DFT code | hse06 (the frozen core as stored) | 500 | Na13Li5Ag2Cu4Cl24 | 20.164 | 6 | −88030.97311 | 3.8303 7.3792 |  |  |
| Our DFT code | r2scan (the frozen core as stored) | 500 | Na13Li5Ag2Cu4Cl24 | 20.164 | 14 | −88195.91219 | 4.9063 7.1828 | 0.722 | 0.0165 |
| VASP | r2scan | 330 | Na13Li5Ag2Cu4Cl24 | 20.164 | 14 | −369.68429 |  | 0.526 | 0.0226 |
| VASP | r2scan+rvv10 | 330 | Na13Li5Ag2Cu4Cl24 | 20.164 | 14 | −359.24265 |  | −0.200 | 0.0239 |
| Our DFT code | r2scan | 500 | Na13Li5Ag2Cu4Cl24 | 20.164 | 7 | −88195.92682 | 4.8900 7.1882 | 0.738 | 0.0163 |
| Our DFT code | r2scan | 500 | Na13Li5Ag2Cu4Cl24 | 20.164 | 23 | −88195.92700 | 4.9043 7.1882 | 0.738 | 0.0163 |
| Our DFT code | r2scan | 500 | Na13Li5Ag2Cu4Cl24 | 20.164 | 7 | −88195.92682 | 4.8900 7.1882 |  |  |
| Our DFT code | r2scan | 500 | Na13Li5Ag2Cu4Cl24 | 20.164 | 10 | −88195.92700 | 4.9065 7.1882 |  |  |
| VASP | r2scan+rvv10 | 330 | Na13Li5Ag2Cu4Cl24 | 20.164 | 14 | −359.24264 |  | −0.200 | 0.0238 |

Its other runs
| Program | Run | Functional | Cutoff or basis | Atoms | k-mesh | Charge | Energy (eV) | Levels round the gap (eV) |
| --- | --- | --- | --- | --- | --- | --- | --- | --- |
| VASP | supercell | pbesol | 300 eV | 96 | one point |  | −338.13088 | 2.749 2.788 4.928 5.598 |
| VASP | supercell | pbesol | 300 eV | 95 | one point | -1 | −331.73892 | 2.679 2.738 4.865 5.543 |
| VASP | supercell | pbesol | 300 eV | 95 | one point | -1 | −331.89204 | 2.648 2.658 4.858 5.520 |
| VASP | supercell | pbesol | 300 eV | 95 | one point | -1 | −331.53623 | 2.684 2.881 4.891 5.562 |
| VASP | supercell | pbesol | 300 eV | 95 | one point | +1 | −336.48220 | 1.893 1.929 1.950 4.878 |
| VASP | supercell | pbesol | 300 eV | 95 | one point | +1 | −336.47110 | 1.891 1.927 1.946 4.879 |
| VASP | supercell | pbesol | 300 eV | 95 | one point | +1 | −336.48068 | 1.897 1.932 1.954 4.878 |
| VASP | supercell | pbesol | 300 eV | 95 | one point |  | −334.41389 | 2.161 2.189 4.862 5.544; 2.311 2.355 2.373 4.868 |
| VASP | supercell | pbesol | 300 eV | 95 | one point |  | −334.40724 | 2.151 2.186 4.866 5.546; 2.302 2.346 2.367 4.872 |
| VASP | supercell | r2scan+rvv10 | 330 eV | 96 | one point |  | −718.54358 | 2.556 2.601 5.108 5.741 |
| VASP | supercell | r2scan+rvv10 | 330 eV | 95 | one point | -1 | −706.25024 | 2.460 2.478 5.047 5.670 |
| VASP | supercell distorted for a carrier | pbesol | 300 eV | 95 | one point | -1 | −331.58418 | 2.835 3.269 4.849 5.528 |
| VASP | supercell distorted for a carrier | pbesol | 300 eV | 95 | one point | -1 | −331.52707 | 2.882 3.368 4.846 5.529 |
| VASP | supercell distorted for a carrier | pbesol | 300 eV | 95 | one point | -1 | −331.25443 | 3.020 3.963 4.880 5.583 |
| VASP | supercell distorted for a carrier | r2scan+rvv10 | 330 eV | 95 | one point | -1 | −705.65460 | 2.934 3.780 5.051 5.739 |
| VASP | supercell | pbesol | 300 eV | 95 | one point | -1 | −331.88238 | 2.611 2.651 4.861 5.525 |
| VASP | supercell | hse06 | 330 eV | 95 | one point | -1 | −367.80429 | 1.360 1.399 5.327 6.010 |
| VASP | supercell | hse06 | 330 eV | 96 | one point |  | −373.54996 | 1.505 1.554 5.388 6.078 |
| VASP | supercell | hse06 | 330 eV | 95 | one point |  | −369.65255 | 1.314 1.420 5.373 6.073; 1.347 1.431 2.147 5.378 |
